# Carrier masses: KRbTa3AuO9, polymorph S91

The nominal charges in KRbTa3AuO9 are K +1, Rb +1, Ta +5, Au +1 and O -2.

Band edges (VASP, r²SCAN without spin–orbit coupling; interpolated by BoltzTraP2)
| State | Share that it stands for at 300 K | k-points | Valence top (eV) | Conduction bottom (eV) | Gap (eV) | Fit's miss at held-out points (meV) |
| --- | --- | --- | --- | --- | --- | --- |
| S91 | 1.00 | 76 | 2.821 | 6.488 | 3.667 | 1.6 |

Effective masses at 300 K and a net doping of 10¹⁷ per cm³, in mₑ (BoltzTraP2; the conductivity mass is the harmonic mean of three perpendicular axes; k and [u v w], a lattice direction within 8°, refer to the cell that was run, which may be oblique and unlike the conventional one, and directions in round brackets are Cartesian in its frame; ± is the largest change with a tenth of the k-points left out)
| State | Carriers | Edge's character in the run that relaxed the cell | Edge at k | Valleys there, with spin | Band's width (eV) | Conductivity mass | Lightest | Heaviest | Density-of-states mass |
| --- | --- | --- | --- | --- | --- | --- | --- | --- | --- |
| S91 | holes | O p 48%, Au d 46% | (0.5, 0, 0.5) | 2 | 0.03 | over 30 | 28 along (0.23, 0.89, −0.40) | over 30 along [2 −1 0] | flat |
| S91 | electrons | Ta d 83% | (0, 0, 0.5) | 2 | 0.12 | 6.11 ± 0.05 | 2.9 along [1 0 0] | over 30 along [1 2 −1] | 5.4 |

The undoped crystal, with the gap for atoms at rest widened by 2.05 eV, as the dielectric-dependent hybrid of r²SCAN widens it
| State | T (K) | Gap (eV) | N_c (per cm³) | N_v (per cm³) | Carriers of each kind (per cm³) |
| --- | --- | --- | --- | --- | --- |
| S91 | 300 | 5.72 | 3.2×10²⁰ | 1.3×10²¹ | 5.7×10⁻²⁸ |
| S91 | 600 | 5.72 | 9.0×10²⁰ | 2.6×10²¹ | 0.0015 |
| S91 | 900 | 5.72 | 1.6×10²¹ | 4.1×10²¹ | 2.5×10⁵ |

No mobility from the Boltzmann equation
For holes: The holes' conductivity mass is over 3 electron masses, so they would go only about an atomic spacing between collisions, and band transport doesn't describe them.
For electrons: The electrons' conductivity mass is over 3 electron masses, so they would go only about an atomic spacing between collisions, and band transport doesn't describe them.

Wall time and hardware
VASP, r²SCAN, the density and the bands at 76 k-points, with their fit; 60 atoms; 14008 s on 16 CPUs (AMD EPYC)
BoltzTraP2, four fits of the bands with their transport sums; 60 atoms; 16 s on 4 CPUs (AMD EPYC)
BoltzTraP2, one fit with the sums for the Hall factor; 60 atoms; 12 s on 16 CPUs (AMD EPYC)
